# The filling of voids for S15: GeRh8Au3

Its self-consistent runs, the preliminary ones and those for corrections included. Energies and band edges depend on the program, functional, cutoff and k-points. VASP's pressures are less well converged than its energies
| Program | Functional | Cutoff (eV) | Cell | Å³/atom | k-points | Energy (eV) | Pressure (GPa) | Largest force (eV/Å) |
| --- | --- | --- | --- | --- | --- | --- | --- | --- |
| VASP | r2scan+rvv10 (spin) | 500 | Rh16Au6Ge2 | 14.546 | 6 | −691.53844 |  | 0.1738 |
| VASP | r2scan+rvv10 (spin) | 600 | Rh16Au6Ge2 | 14.547 | 10 | −691.68065 | 0.156 | 0.0085 |
| VASP | r2scan+rvv10 (spin) | 600 | Rh16Au6Ge2 | 14.548 | 10 | −691.68085 | 0.121 | 0.0084 |
| VASP | r2scan+rvv10 (spin) | 500 | Rh16Au6Ge2H1 | 14.067 | 6 | −694.87055 |  | 0.2187 |
| VASP | r2scan+rvv10 (spin) | 600 | Rh16Au6Ge2H1 | 14.065 | 10 | −695.08404 | 0.031 | 0.0321 |
| VASP | r2scan+rvv10 (spin) | 600 | Rh16Au6Ge2H1 | 14.068 | 10 | −695.08502 | −0.016 | 0.0353 |
| VASP | r2scan+rvv10 (spin) | 500 | Rh16Au6Ge2H2 | 13.617 | 6 | −698.21403 |  | 0.2285 |
| VASP | r2scan+rvv10 (spin) | 600 | Rh16Au6Ge2H2 | 13.613 | 10 | −698.45710 | 0.123 | 0.0191 |
| VASP | r2scan+rvv10 (spin) | 600 | Rh16Au6Ge2H2 | 13.614 | 10 | −698.45710 | 0.095 | 0.0178 |
| VASP | r2scan+rvv10 (spin) | 500 | Rh16Au6Ge2H1 | 14.065 | 6 | −694.87517 |  | 0.1724 |
| VASP | r2scan+rvv10 (spin) | 600 | Rh16Au6Ge2H1 | 14.063 | 15 | −695.09283 | −0.003 | 0.0094 |
| VASP | r2scan+rvv10 (spin) | 600 | Rh16Au6Ge2H1 | 14.062 | 15 | −695.09284 | 0.019 | 0.0092 |
| VASP | r2scan+rvv10 (spin) | 500 | Rh16Au6Ge2H1 | 14.063 | 15 | −694.92365 |  | 0.0252 |
| VASP | r2scan+rvv10 | 500 | Rh16Au6Ge2H1 | 14.063 | 15 | −694.92365 |  | 0.0252 |
| VASP | r2scan+rvv10 | 600 | Rh16Au6Ge2H1 | 14.063 | 28 | −695.10347 | −0.019 | 0.0448 |
| VASP | r2scan+rvv10 (spin) | 500 | Ge4Rh8 | 13.940 | 12 | −243.11786 |  | 0.0621 |
| VASP | r2scan+rvv10 | 600 | Ge4Rh8 | 13.788 | 16 | −243.17480 | 0.119 | 0.0138 |
| VASP | r2scan+rvv10 (spin) | 500 | Ge4Rh8 | 13.788 | 36 | −243.09389 |  | 0.0559 |
| VASP | r2scan+rvv10 | 500 | Ge4Rh8 | 13.788 | 36 | −243.09363 |  | 0.0565 |
| VASP | r2scan+rvv10 | 600 | Ge4Rh8 | 13.788 | 60 | −243.18850 | 0.081 | 0.0554 |
| VASP | r2scan+rvv10 (spin) | 500 | Rh3H8 | 6.668 | 12 | −96.48110 |  | 0.0313 |
| VASP | r2scan+rvv10 | 600 | Rh3H8 | 6.586 | 21 | −96.54584 | 0.047 | 0.0060 |
| VASP | r2scan+rvv10 | 600 | Rh3H8 | 6.586 | 66 | −96.54490 | 0.060 | 0.0128 |
| VASP | r2scan+rvv10 | 600 | Rh16Au6Ge2H1 | 14.063 | 21 | −695.09667 | −0.022 | 0.0958 |
